# Thermoelectric transport: Se4Si3Cl4, polymorph S6

The nominal charges in Se4Si3Cl4 are Se +4, Si -4 and Cl -1.

Seebeck coefficient from the bands alone at 300 K, by net doping, for S6 with a gap of 4.62 eV, in μV/K (VASP, r²SCAN without spin–orbit coupling; BoltzTraP2; ± is the largest change with a tenth of the k-points left out)
| State | Carriers | 10¹⁸ per cm³ | 10¹⁹ | 10²⁰ | 10¹⁹, with the rate following the density of states |
| --- | --- | --- | --- | --- | --- |
| S6 | holes | +678 | +479 ± 1 | +281 | +456 |
| S6 | electrons | −565 | −368 ± 6 | −184 | −310 |

No power factor or zT
Neither is given for holes and electrons, since their scattering wasn't calculated.
